# Excerpts of the magnetic runs: Ga2Ir3Pb3O12 (part 2 of 3)

These runs are our DFT code's, and start from VASP's structure. Unless another functional is named they are based on r²SCAN, with a Hubbard U where the polymorph has one.

The nominal charges in Ga2Ir3Pb3O12 are Ga +3, Ir +4, Pb +2 and O -2.

Our DFT code, the lowest of the runs with spin–orbit coupling, polymorph S10. Fully relativistic potentials give this energy a zero of its own.
  R²SCAN+U gives a shell that isn't half full too little orbital moment, in an f shell by several times, so its orbital and total
  moments here are unreliable
Magnetization: |M| = 0.0000 μB,  M = (+0.0000, -0.0000, -0.0000) μB
E sigma→0 (E₀):  -171633.564692 eV
--- Hubbard shell moments (per corrected site; Tr N in electrons; μ in μ_B) ---
  shell 0 (Ir): Tr N=6.7606  μ_S=(+0.9715, -0.0001, +0.0023)  μ_L=(+0.2418, -0.0020, +0.0022)  μ=(+1.2133, -0.0021, +0.0045)
  shell 1 (Ir): Tr N=7.0053  μ_S=(-0.4857, +0.0038, -0.0006)  μ_L=(-0.2530, +0.0150, -0.0012)  μ=(-0.7387, +0.0187, -0.0019)
  shell 2 (Ir): Tr N=7.2329  μ_S=(-0.0038, -0.0108, +0.0010)  μ_L=(-0.0010, -0.0025, +0.0107)  μ=(-0.0049, -0.0133, +0.0117)
  shell 3 (Ir): Tr N=6.7606  μ_S=(-0.9715, +0.0001, -0.0023)  μ_L=(-0.2418, +0.0020, -0.0022)  μ=(-1.2133, +0.0021, -0.0045)
  shell 4 (Ir): Tr N=7.0053  μ_S=(+0.4857, -0.0038, +0.0006)  μ_L=(+0.2530, -0.0150, +0.0012)  μ=(+0.7387, -0.0187, +0.0019)
  (the other shells' lines are left out)



Starting structure, polymorph S23, as r²SCAN+rVV10 relaxed it
atoms  volume (Å³ an atom)
40     14.042

Our DFT code, linear response in r²SCAN+U, polymorph S23, in a first state, with U in = Ir 4.0 eV, cell repeated 1×1×1
Crystal: 40 atoms, lattice volume = 561.666 Å³
Ir (atom 28 and its equivalents): n₀ = 6.9631, χ₀ = -0.2750 eV⁻¹, χ = -0.1381 eV⁻¹, U = 3.604 eV
Ir (atom 29 and its equivalents): n₀ = 6.9819, χ₀ = -0.2818 eV⁻¹, χ = -0.1402 eV⁻¹, U = 3.583 eV
Ir (atom 30 and its equivalents): n₀ = 7.0994, χ₀ = -0.3912 eV⁻¹, χ = -0.1466 eV⁻¹, U = 4.222 eV

Our DFT code, linear response in r²SCAN+U, polymorph S23, in the lowest state of the search below, with U in = Ir 3.8 eV, cell repeated 1×1×1
Crystal: 40 atoms, lattice volume = 561.666 Å³
Ir (atom 28 and its equivalents): n₀ = 6.9666, χ₀ = -0.2772 eV⁻¹, χ = -0.1387 eV⁻¹, U = 3.603 eV
Ir (atom 29 and its equivalents): n₀ = 6.9856, χ₀ = -0.2840 eV⁻¹, χ = -0.1407 eV⁻¹, U = 3.583 eV
Ir (atom 30 and its equivalents): n₀ = 7.0989, χ₀ = -0.3937 eV⁻¹, χ = -0.1470 eV⁻¹, U = 4.220 eV
Ir (atom 31 and its equivalents): n₀ = 6.9666, χ₀ = -0.2772 eV⁻¹, χ = -0.1387 eV⁻¹, U = 3.603 eV
Ir (atom 32 and its equivalents): n₀ = 7.0989, χ₀ = -0.3937 eV⁻¹, χ = -0.1470 eV⁻¹, U = 4.220 eV
Ir (atom 33 and its equivalents): n₀ = 6.9856, χ₀ = -0.2840 eV⁻¹, χ = -0.1407 eV⁻¹, U = 3.583 eV

U by element, polymorph S23. The U used comes from the state before the last search, as the mean over that element's sites, and the last column is how far it moves when recalculated in that search's lowest state
element  U used (eV)  from             change (eV)
Ir       3.8          linear response  0.0

Occupation-matrix control in r²SCAN+U, polymorph S23, Ir with 5 electrons on four of the cell's six Ir ions, over which the whole cell's energy is shared, while the others start as they last ended: 5 of 5 starts converged, and the lowest 5 end within 1 meV an ion of each other
above lowest (eV an ion)  gap (eV)  moments (μB)
0.0000                    0.44      O |m| 0.00 to 0.14 Ir |m| 0.00 to 0.50

Occupation-matrix control in r²SCAN+U, polymorph S23, Ir with 4 electrons on two of the cell's six Ir ions, over which the whole cell's energy is shared, while the others start as they last ended: 9 of 9 starts converged, and the lowest 9 end within 1 meV an ion of each other
above lowest (eV an ion)  gap (eV)  moments (μB)
0.0000                    0.45      O |m| 0.00 to 0.14 Ir |m| 0.00 to 0.50

Our DFT code, U-ramping in r²SCAN+U, polymorph S23 (some columns)
ramp step   1: up U = 0.0000 eV  F+E_penalty+E_count = -172010.70364662 eV  (n_scf = 29, accepted)
ramp step   2: up U = 0.2500 eV  F+E_penalty+E_count = -172009.65183081 eV  (n_scf = 21, accepted)
ramp step   3: up U = 0.5000 eV  F+E_penalty+E_count = -172008.61284019 eV  (n_scf = 12, accepted)
ramp step   4: up U = 1.0000 eV  F+E_penalty+E_count = -172006.55050293 eV  (n_scf = 13, accepted)
ramp step   5: up U = 1.5000 eV  F+E_penalty+E_count = -172004.50562420 eV  (n_scf = 13, accepted)
ramp step   6: up U = 2.2500 eV  F+E_penalty+E_count = -172001.46655643 eV  (n_scf = 15, accepted)
ramp step   7: up U = 3.0000 eV  F+E_penalty+E_count = -171998.45801248 eV  (n_scf = 16, accepted)
ramp step   8: up U = 3.7500 eV  F+E_penalty+E_count = -171995.47821652 eV  (n_scf = 18, accepted)
ramp step   9: up U = 3.8000 eV  F+E_penalty+E_count = -171995.28057135 eV  (n_scf = 11, accepted)

The routes to the ground state at that U, polymorph S23. Each is named for its start, which the run is free to leave. The fillings tried have the nominal charge's count of electrons, or one within an electron of it. Where none of them beat the state that the search began with, an element's lowest filling is that state's
route                          E (eV)         gap (eV)  moments (μB)
lowest of all                  -171995.43265  0.612     Ir -0.49,-0.47,+0.03,+0.49,-0.03,+0.47
each element's lowest filling  -171995.28057  0.444     O |m| 0.00 to 0.14 Ir +0.50,+0.48,+0.00,+0.50,+0.00,+0.48
Our code's search              -171995.43265  0.612     Ir -0.49,-0.47,+0.03,+0.49,-0.03,+0.47
U-ramping                      -171995.28057  0.444     O |m| 0.00 to 0.14 Ir +0.50,+0.48,+0.00,+0.50,+0.00,+0.48

The state that goes on, after relaxation of the cell and atoms in r²SCAN+U+D4, polymorph S23
state      atoms  volume (Å³ an atom)  space group  E (eV)         gap (eV)  moments (μB)
filling 1  40     14.147               P-1          -171999.78678  0.614     O |m| 0.00 to 0.12 Ir +0.52,+0.50,-0.00,+0.52,-0.00,+0.50

The primitive cell to which the supercells and wavevectors below refer, and its spins, polymorph S23
a =   7.2009   0.0094  -0.0189  (Å; length 7.201)
b =   3.1784   7.0131  -0.0015  (Å; length 7.700)
c =   2.5522   0.5641  11.2057  (Å; length 11.506)
element  fractional position   moment (μB)
Ir       0.1815 0.1753 0.1673  +0.52
Ir       0.2394 0.4976 0.7448  +0.49
Ir       0.8187 0.8256 0.8325  +0.52
Ir       0.7609 0.5033 0.2550  +0.49

Collinear spin orders in r²SCAN+U, polymorph S23: the lowest 14 of 27, each against parallel spins in its own supercell (rows of the matrix on the primitive cell)
supercell    spins     above parallel (meV a primitive cell)  gap (eV)
101/011/002  udduduud  -104.831                               0.70
100/020/001  uudddduu  -104.220                               0.76
110/020/001  udduduud  -102.805                               0.70
110/020/001  uuuudddd  -101.866                               0.71
100/011/002  uudddduu  -101.852                               0.75
100/010/001  uudd      -99.764                                0.77
100/020/001  ududdudu  -98.757                                0.76
100/010/002  uudddduu  -97.817                                0.73
200/010/001  udduduud  -97.281                                0.65
200/010/001  uuuudddd  -96.241                                0.64
100/010/002  ududdudu  -96.203                                0.73
100/010/001  udud      -94.288                                0.71
110/020/001  uuuddddu  -64.614                                0.70
110/020/001  uududdud  -57.896                                0.70

The order that is called the lowest from here on, polymorph S23
udduduud in 101/011/002

Heisenberg fit, E = −Σ J s·s′ over pairs of unit spins within 7.0 Å, polymorph S23: 27 orders, rms energy 72.183 meV, rms miss of an order that is left out 7.056 meV
pair   distance (Å)  pairs a cell  J (meV)         error (meV)
Ir–Ir  3.10–3.10     2             -21.777         0.738
Ir–Ir  5.16–5.16     2             -1.667          0.676
Ir–Ir  5.27–5.27     2             -1.092          0.675
Ir–Ir  5.29–5.29     1             -1.229          1.129
Ir–Ir  5.92–5.92     1             not determined
Ir–Ir  6.00–6.01     2             -0.074          0.632
Ir–Ir  6.05–6.05     1             not determined
Ir–Ir  6.12–6.12     1             not determined
Ir–Ir  6.48–6.48     1             not determined
Ir–Ir  6.87–6.87     2             not determined

Our DFT code, HSE06, polymorph S23, the lowest order, run in supercell 101/011/002
Crystal: 80 atoms, lattice volume = 1131.744 Å³
Magnetization: 0.0000 μB (382.0000 up, 382.0000 down)
Absolute magnetization: 7.8889 μB (∫|ρ↑−ρ↓|, with the PAW one-centre terms)
E sigma→0 (E₀):  -343623.490035 eV

Our DFT code, HSE06, polymorph S23, a rival (uudd in 100/010/001), run in supercell 101/011/002
Crystal: 80 atoms, lattice volume = 1131.744 Å³
Magnetization: 0.0000 μB (382.0000 up, 382.0000 down)
Absolute magnetization: 7.9009 μB (∫|ρ↑−ρ↓|, with the PAW one-centre terms)
E sigma→0 (E₀):  -343623.482634 eV


Classical Monte Carlo on the fitted couplings, without anisotropy, polymorph S23. Those that aren't determined keep the damped fit's own values. The order parameter m is the root of the spins' share in their strongest wavevector, and the other columns are the largest cell's. χ is from the net moment's mean square with nothing subtracted, so in a cell with a net moment it grows with the cell
T (K)  m, 576 spins  m, 1024 spins  m, 4608 spins  C (k_B a spin)  χ (μB/T a spin)  net moment / saturation  wavevector
3.56   0.891         0.885          0.878          0.94            0.000191         0.001                    0 0 0
4.72   0.848         0.843          0.836          1.06            0.000197         0.002                    0 0 0
5.84   0.809         0.805          0.789          1.07            0.000208         0.002                    0 0 0
7.75   0.722         0.718          0.699          1.04            0.000199         0.002                    0 0 0
10     0.588         0.578          0.524          1.22            0.000215         0.003                    0 0 0
12.7   0.285         0.243          0.153          1.16            0.000228         0.003                    0 0 0
16.9   0.216         0.174          0.092          0.77            0.000211         0.003                    0.083 0.083 0.25
20.9   0.196         0.157          0.083          0.55            0.000208         0.004                    0.083 0.083 0.875
27.7   0.184         0.145          0.075          0.61            0.000195         0.004                    0 0 0.25

Peaks in that Monte Carlo, polymorph S23
spins  peak of m's variance (K)  maximum of smoothed C (K)  its height (k_B a spin)
576    11.25                     10.3                       1.66
1024   11.63                     11                         1.35
4608   11.12                     8.93                       1.36
peak of m's variance for 8 sets of couplings drawn from the fit's errors, each cooled through half as many temperatures, 576 spins (K): 9.49, 11.9, 19.84, 7.12, 14.26, 13.39, 14.73, 9.99
their standard deviation (K): 3.92
m at the lowest temperature (2 K), from the smallest cell to the largest: 0.939, 0.939, 0.932
the largest cell's strongest wavevector at the 27 temperatures below the peak: 0 0 0 at 27
its highest m there: 0.932

The lowest order after its own relaxation in r²SCAN+U+D4, polymorph S23. A supercell has its own k-mesh, so this energy doesn't compare with the primitive cell's
state         atoms  volume (Å³ an atom)  space group  E (eV)         gap (eV)  moments (μB)
lowest order  80     14.115               P-1          -343999.83969  0.652     Ir |m| 0.01 to 0.50



Our DFT code, the lowest of the runs with spin–orbit coupling, polymorph S23. Fully relativistic potentials give this energy a zero of its own.
  R²SCAN+U gives a shell that isn't half full too little orbital moment, in an f shell by several times, so its orbital and total
  moments here are unreliable
Magnetization: |M| = 0.0000 μB,  M = (+0.0000, +0.0000, +0.0000) μB
E sigma→0 (E₀):  -343269.843076 eV
--- Hubbard shell moments (per corrected site; Tr N in electrons; μ in μ_B) ---
  shell 0 (Ir): Tr N=6.9415  μ_S=(+0.3331, +0.3386, -0.4602)  μ_L=(+0.1434, +0.1612, -0.2438)  μ=(+0.4765, +0.4998, -0.7040)
  shell 1 (Ir): Tr N=6.9667  μ_S=(-0.3118, -0.3210, +0.4324)  μ_L=(-0.1125, -0.1491, +0.2078)  μ=(-0.4242, -0.4702, +0.6402)
  shell 2 (Ir): Tr N=7.0664  μ_S=(+0.0031, -0.0075, +0.0117)  μ_L=(+0.0146, -0.0109, +0.0024)  μ=(+0.0177, -0.0185, +0.0141)
  shell 3 (Ir): Tr N=6.9415  μ_S=(-0.3331, -0.3386, +0.4602)  μ_L=(-0.1434, -0.1612, +0.2438)  μ=(-0.4765, -0.4998, +0.7040)
  shell 4 (Ir): Tr N=7.0664  μ_S=(-0.0031, +0.0075, -0.0117)  μ_L=(-0.0146, +0.0109, -0.0024)  μ=(-0.0177, +0.0185, -0.0141)
  (the other shells' lines are left out)



Our DFT code, high-frequency dielectric tensor by linear response in HSE06, polymorph S23, and the hybrid's share of exact exchange
  4.892   -0.237   -0.272
 -0.237    6.073   -0.590
 -0.272   -0.590    5.377
3 / trace = 3 / 16.341 = 0.184
Our DFT code warned that the k-mesh looks too coarse for this response.


The lowest order's own cell after that relaxation, and its moments over 0.3 μB, polymorph S23
a =  -4.0069   6.9521   0.0299  (Å; length 8.024)
b =   4.6148  -0.5798 -11.1529  (Å; length 12.084)
c = -10.3608  -6.9832  -0.0209  (Å; length 12.494)
element  fractional position   moment (μB)
Ir       0.4143 0.8329 0.2388  +0.48
Ir       0.2571 0.2554 0.7583  -0.46
Ir       0.0861 0.1672 0.2607  -0.48
Ir       0.2433 0.7448 0.7412  +0.46
Ir       0.9143 0.8329 0.7388  -0.48
Ir       0.7571 0.2554 0.2583  +0.46
Ir       0.5861 0.1672 0.7607  +0.48
Ir       0.7433 0.7448 0.2412  -0.46

Starting structure, polymorph S4, as r²SCAN+rVV10 relaxed it
atoms  volume (Å³ an atom)
40     12.325

Our DFT code, linear response in r²SCAN+U, polymorph S4, in a first state, with U in = Ir 4.0 eV, cell repeated 1×1×1
Crystal: 40 atoms, lattice volume = 493.015 Å³
Ir (atom 28 and its equivalents): n₀ = 7.2245, χ₀ = -0.3421 eV⁻¹, χ = -0.1353 eV⁻¹, U = 4.457 eV
Ir (atom 29 and its equivalents): n₀ = 7.1258, χ₀ = -0.4489 eV⁻¹, χ = -0.1533 eV⁻¹, U = 4.289 eV
Ir (atom 32 and its equivalents): n₀ = 6.9610, χ₀ = -0.4349 eV⁻¹, χ = -0.1580 eV⁻¹, U = 4.016 eV
Ir (atom 33 and its equivalents): n₀ = 6.8930, χ₀ = -0.4826 eV⁻¹, χ = -0.1610 eV⁻¹, U = 4.127 eV

Our DFT code, linear response in r²SCAN+U, polymorph S4, in the lowest state of the search below, with U in = Ir 4.27 eV, cell repeated 1×1×1
Crystal: 40 atoms, lattice volume = 493.015 Å³
Ir (atom 28 and its equivalents): n₀ = 7.2203, χ₀ = -0.3146 eV⁻¹, χ = -0.1347 eV⁻¹, U = 4.235 eV
Ir (atom 29 and its equivalents): n₀ = 7.1273, χ₀ = -0.4445 eV⁻¹, χ = -0.1543 eV⁻¹, U = 4.226 eV
Ir (atom 32 and its equivalents): n₀ = 6.9858, χ₀ = -0.4420 eV⁻¹, χ = -0.1575 eV⁻¹, U = 4.077 eV
Ir (atom 33 and its equivalents): n₀ = 6.8870, χ₀ = -0.4221 eV⁻¹, χ = -0.1601 eV⁻¹, U = 3.873 eV



Occupation-matrix control in r²SCAN+U, polymorph S4, Ir with 6 electrons on two of the cell's six Ir ions, over which the whole cell's energy is shared, while the others start as they last ended: 9 of 9 starts converged (the shell has 5 high-spin fillings), and the lowest 9 are listed
start                         above lowest (eV an ion)  gap (eV)  moments (μB)
↑ z2 xz yz x2-y2 xy, ↓ xy     0.0000                    0.00      O |m| 0.00 to 0.21 Ir |m| 0.01 to 0.47
↑ xz yz x2-y2 xy, ↓ xz xy     0.0001                    0.00      O |m| 0.00 to 0.21 Ir |m| 0.01 to 0.47
↑ z2 xz yz x2-y2 xy, ↓ x2-y2  0.0003                    0.00      O |m| 0.00 to 0.22 Ir |m| 0.02 to 0.47
↑ xz yz x2-y2, ↓ xz yz x2-y2  0.0270                    0.00      O |m| 0.00 to 0.22 Ir |m| 0.05 to 0.48
↑ z2 xz yz x2-y2 xy, ↓ xz     0.0271                    0.00      O |m| 0.00 to 0.23 Ir |m| 0.05 to 0.50
↑ z2 xz yz x2-y2 xy, ↓ yz     0.0271                    0.00      O |m| 0.00 to 0.23 Ir |m| 0.05 to 0.50
↑ z2 xz yz x2-y2 xy, ↓ z2     0.0271                    0.00      O |m| 0.00 to 0.23 Ir |m| 0.05 to 0.49
↑ xz yz x2-y2 xy, ↓ xz yz     0.0271                    0.00      O |m| 0.00 to 0.23 Ir |m| 0.05 to 0.49
↑ xz yz xy, ↓ xz yz xy        0.0271                    0.00      O |m| 0.00 to 0.23 Ir |m| 0.05 to 0.48

Occupation-matrix control in r²SCAN+U, polymorph S4, Ir with 5 electrons on four of the cell's six Ir ions, over which the whole cell's energy is shared, while the others start as they last ended: 5 of 5 starts converged (the shell has 1 high-spin filling), and the lowest 5 are listed
start                        above lowest (eV an ion)  gap (eV)  moments (μB)
↑ xz yz x2-y2 xy, ↓ xz       0.0000                    0.00      O |m| 0.01 to 0.28 Ir |m| 0.06 to 0.59
↑ z2 xz yz x2-y2 xy, ↓ none  0.0002                    0.00      O |m| 0.01 to 0.28 Ir |m| 0.06 to 0.59
↑ xz yz xy, ↓ xz yz          0.0245                    0.00      O |m| 0.00 to 0.27 Ir |m| 0.06 to 0.60
↑ xz yz xy, ↓ xz xy          0.0335                    0.00      O |m| 0.00 to 0.19 Ir |m| 0.04 to 0.41
↑ xz yz x2-y2 xy, ↓ yz       0.0384                    0.00      O |m| 0.00 to 0.28 Ir |m| 0.07 to 0.61

The routes to the ground state at that U, polymorph S4. Each is named for its start, which the run is free to leave. The fillings tried have the nominal charge's count of electrons, or one within an electron of it. Where none of them beat the state that the search began with, an element's lowest filling is that state's
route                          E (eV)         gap (eV)  moments (μB)
lowest of all                  -171993.35621  0.0       O |m| 0.00 to 0.28 Ir -0.06,-0.22,-0.22,-0.06,-0.44,+0.61
each element's lowest filling  -171993.21583  0.0       O |m| 0.00 to 0.23 Ir +0.05,+0.18,+0.18,+0.05,+0.44,+0.49
Our code's search              -171993.35621  0.0       O |m| 0.00 to 0.28 Ir -0.06,-0.22,-0.22,-0.06,-0.44,+0.61
U-ramping                      not converged            none

Unlike fillings after relaxation of the cell and atoms in r²SCAN+U+D4, polymorph S4. The spin orders are calculated on filling 1
state      atoms  volume (Å³ an atom)  space group  E (eV)         gap (eV)  moments (μB)
filling 1  40     12.305               C2/m         -171998.48324  0.0       O |m| 0.00 to 0.24 Ir +0.00,-0.01,-0.01,+0.00,-0.04,+0.49
filling 2  40     12.305               C2/m         -171998.4832   0.0       O |m| 0.00 to 0.24 Ir +0.00,-0.01,-0.01,+0.00,-0.04,+0.49

The primitive cell to which the supercells and wavevectors below refer, and its spins, polymorph S4
a =   0.0043   6.6237   0.0041  (Å; length 6.624)
b =  -0.4059   0.0042   7.0845  (Å; length 7.096)
c =  10.4915  -3.3051  -0.0904  (Å; length 11.000)
element  fractional position   moment (μB)
Ir       0.5005 0.9999 0.0002  +0.49
The search's lowest state had opposed moments. At least one of them, on Ir, is too small in this relaxed state to count among these spins, so every order below may lie above a state that keeps it.

Collinear spin orders in r²SCAN+U, polymorph S4: the lowest 5 of 5, each against parallel spins in its own supercell (rows of the matrix on the primitive cell)
supercell    spins  above parallel (meV a primitive cell)  gap (eV)
100/010/002  ud     -0.183                                 0.00
100/020/001  ud     3.055                                  0.00
100/011/002  ud     7.065                                  0.00
101/010/002  ud     18.765                                 0.00
101/011/002  ud     19.272                                 0.00

The order that is called the lowest from here on, polymorph S4
ud in 100/010/002

Heisenberg fit, E = −Σ J s·s′ over pairs of unit spins within 11.6 Å, polymorph S4: 5 orders, rms energy 12.512 meV, rms miss of an order that is left out 3.309 meV
pair   distance (Å)  pairs a cell  J (meV)  error (meV)
Ir–Ir  6.62–6.62     1             8.088    0.790
Ir–Ir  7.10–7.10     1             1.466    0.744
Ir–Ir  9.70–9.71     2             0.350    0.319
Ir–Ir  11.00–11.01   2             0.240    0.320




Classical Monte Carlo on the fitted couplings, without anisotropy, polymorph S4. The order parameter m is the root of the spins' share in their strongest wavevector, and the other columns are the largest cell's. χ is from the net moment's mean square with nothing subtracted, so in a cell with a net moment it grows with the cell
T (K)  m, 480 spins  m, 1344 spins  m, 4320 spins  C (k_B a spin)  χ (μB/T a spin)  net moment / saturation  wavevector
13.9   0.883         0.879          0.878          1.22            12.8             0.878                    0 0 0
18.4   0.843         0.837          0.832          1.21            8.65             0.832                    0 0 0
22.8   0.798         0.792          0.785          1.11            6.24             0.785                    0 0 0
30.2   0.708         0.692          0.693          1.16            3.66             0.693                    0 0 0
40.1   0.531         0.513          0.501          1.68            1.44             0.501                    0 0 0
50     0.282         0.203          0.135          1.12            0.0493           0.096                    0 0 0.083
65.8   0.191         0.126          0.078          0.65            0.0062           0.039                    0 0 0.083
81.3   0.163         0.106          0.064          0.42            0.00233          0.026                    0 0 0.167
108    0.143         0.093          0.056          0.19            0.00119          0.022                    0 0.056 0.083

Peaks in that Monte Carlo, polymorph S4
spins  peak of m's variance (K)  maximum of smoothed C (K)  its height (k_B a spin)
480    42.77                     43                         1.88
1344   44.76                     43                         1.89
4320   43.42                     40.1                       1.73
peak of m's variance for 8 sets of couplings drawn from the fit's errors, each cooled through half as many temperatures, 480 spins (K): 32.37, 39.51, 31.41, 17.19, 16.66, 37.24, 47.8, 16.55
their standard deviation (K): 11.89
m at the lowest temperature (1.66 K), from the smallest cell to the largest: 0.987, 0.987, 0.986
the largest cell's strongest wavevector at the 51 temperatures below the peak: 0 0 0 at 51
its highest m there: 0.986

The lowest order after its own relaxation in r²SCAN+U+D4, polymorph S4. A supercell has its own k-mesh, so this energy doesn't compare with the primitive cell's
state         atoms  volume (Å³ an atom)  space group  E (eV)         gap (eV)  moments (μB)
lowest order  80     12.329               C2/m         -343996.90472  0.0       O |m| 0.00 to 0.21 Ir |m| 0.02 to 0.45


Our DFT code, the lowest of the runs with spin–orbit coupling, polymorph S4. Fully relativistic potentials give this energy a zero of its own.
  R²SCAN+U gives a shell that isn't half full too little orbital moment, in an f shell by several times, so its orbital and total
  moments here are unreliable
Magnetization: |M| = 0.0000 μB,  M = (-0.0000, -0.0000, +0.0000) μB
E sigma→0 (E₀):  -343266.418022 eV
--- Hubbard shell moments (per corrected site; Tr N in electrons; μ in μ_B) ---
  shell 0 (Ir): Tr N=7.2083  μ_S=(-0.0036, -0.0001, +0.0297)  μ_L=(+0.0110, +0.0000, +0.0208)  μ=(+0.0074, -0.0001, +0.0505)
  shell 1 (Ir): Tr N=7.1533  μ_S=(-0.0036, +0.0004, -0.0969)  μ_L=(+0.0122, -0.0001, -0.0610)  μ=(+0.0086, +0.0004, -0.1579)
  shell 2 (Ir): Tr N=7.1533  μ_S=(+0.0036, -0.0004, +0.0969)  μ_L=(-0.0122, +0.0001, +0.0610)  μ=(-0.0086, -0.0004, +0.1579)
  shell 3 (Ir): Tr N=7.2083  μ_S=(+0.0036, +0.0001, -0.0297)  μ_L=(-0.0110, -0.0000, -0.0208)  μ=(-0.0074, +0.0001, -0.0505)
  shell 4 (Ir): Tr N=6.9708  μ_S=(+0.0454, +0.0020, -0.4049)  μ_L=(+0.0524, -0.0002, -0.2510)  μ=(+0.0978, +0.0018, -0.6559)
  (the other shells' lines are left out)

